# Phonons of SrB4O7 in DFT: Sr2SnB12O21

Calculated with VASP (r²SCAN+rVV10) and phonopy.

## The displacements

| Run | Atom | Displacement (Å) | Energy above the undisplaced cell (meV) | Restoring force over displacement (eV/Å²) | Electronic steps |
| --- | --- | --- | --- | --- | --- |
| 1 | B 1 | 0.0000 0.0200 0.0000 | 5.68 | 28.726 | 11 |
| 2 | B 1 | 0.0000 −0.0093 −0.0177 | 5.36 | 27.509 | 11 |
| 3 | B 1 | −0.0200 0.0000 0.0000 | 7.84 | 39.904 | 11 |
| 4 | B 9 | 0.0000 0.0200 0.0000 | 6.28 | 32.693 | 11 |
| 5 | B 9 | 0.0000 −0.0093 −0.0177 | 5.70 | 29.030 | 11 |
| 6 | B 9 | −0.0200 0.0000 0.0000 | 6.09 | 30.256 | 11 |
| 7 | O 33 | 0.0000 0.0200 0.0000 | 7.06 | 35.623 | 11 |
| 8 | O 33 | 0.0000 −0.0093 −0.0177 | 3.01 | 15.516 | 11 |
| 9 | O 33 | −0.0200 0.0000 0.0000 | 5.37 | 27.808 | 11 |
| 10 | O 37 | 0.0000 0.0200 0.0000 | 2.83 | 15.193 | 11 |
| 11 | O 37 | 0.0000 −0.0093 −0.0177 | 7.42 | 37.750 | 11 |
| 12 | O 37 | −0.0200 0.0000 0.0000 | 6.07 | 31.403 | 11 |
| 13 | O 49 | 0.0000 0.0200 0.0000 | 5.46 | 28.330 | 11 |
| 14 | O 49 | 0.0000 −0.0093 −0.0177 | 6.08 | 30.892 | 11 |
| 15 | O 49 | −0.0200 0.0000 0.0000 | 3.88 | 20.018 | 11 |
| 16 | O 73 | −0.0154 0.0128 0.0000 | 6.39 | 33.176 | 11 |
| 17 | O 73 | 0.0000 −0.0093 −0.0177 | 4.07 | 20.962 | 11 |
| 18 | Sr 89 | −0.0154 0.0128 0.0000 | 1.32 | 6.653 | 11 |
| 19 | Sr 89 | 0.0000 −0.0093 −0.0177 | 1.27 | 7.200 | 11 |
| 20 | B 1 | 0.0000 −0.0200 0.0000 | 5.36 | 27.630 | 11 |
| 21 | B 1 | 0.0000 0.0093 0.0177 | 5.65 | 28.645 | 11 |
| 22 | B 1 | 0.0200 0.0000 0.0000 | 7.80 | 39.501 | 11 |
| 23 | B 9 | 0.0000 −0.0200 0.0000 | 6.11 | 30.421 | 11 |
| 24 | B 9 | 0.0000 0.0093 0.0177 | 5.81 | 29.663 | 11 |
| 25 | B 9 | 0.0200 0.0000 0.0000 | 6.11 | 31.865 | 11 |
| 26 | O 33 | 0.0000 −0.0200 0.0000 | 7.39 | 37.791 | 11 |
| 27 | O 33 | 0.0000 0.0093 0.0177 | 2.98 | 15.568 | 11 |
| 28 | O 33 | 0.0200 0.0000 0.0000 | 5.21 | 26.320 | 11 |
| 29 | O 37 | 0.0000 −0.0200 0.0000 | 3.01 | 15.162 | 11 |
| 30 | O 37 | 0.0000 0.0093 0.0177 | 7.02 | 35.663 | 11 |
| 31 | O 37 | 0.0200 0.0000 0.0000 | 5.88 | 29.480 | 11 |
| 32 | O 49 | 0.0000 −0.0200 0.0000 | 5.40 | 27.115 | 11 |
| 33 | O 49 | 0.0000 0.0093 0.0177 | 5.95 | 30.462 | 11 |
| 34 | O 49 | 0.0200 0.0000 0.0000 | 3.99 | 20.535 | 11 |
| 35 | O 73 | 0.0154 −0.0128 0.0000 | 6.29 | 31.364 | 11 |
| 36 | O 73 | 0.0000 0.0093 0.0177 | 3.97 | 20.788 | 11 |
| 37 | Sr 89 | 0.0154 −0.0128 0.0000 | 1.11 | 6.617 | 11 |
| 38 | Sr 89 | 0.0000 0.0093 0.0177 | 1.31 | 7.265 | 11 |

## The run that the report quotes

```
DAV:   5    -0.988484747608E+03   -0.25184E-02   -0.79495E-02  8424   0.117E+00    0.406E-01
DAV:   6    -0.988482282267E+03    0.24653E-02   -0.10492E-02  8504   0.505E-01    0.250E-01
DAV:   7    -0.988481529304E+03    0.75296E-03   -0.86750E-03  8728   0.374E-01    0.145E-01
DAV:   8    -0.988481594418E+03   -0.65114E-04   -0.76049E-04  7528   0.773E-02    0.637E-02
DAV:   9    -0.988481594658E+03   -0.23952E-06   -0.43666E-05  8400   0.255E-02    0.429E-02
DAV:  10    -0.988481579780E+03    0.14878E-04   -0.69805E-05  7392   0.438E-02    0.168E-02
DAV:  11    -0.988481581835E+03   -0.20557E-05   -0.14048E-05  4968   0.115E-02
   1 F= -.98848158E+03 E0= -.98848158E+03  d E =-.609584E-25
```

```
  FREE ENERGIE OF THE ION-ELECTRON SYSTEM (eV)
  ---------------------------------------------------
  free  energy   TOTEN  =      -988.48158184 eV

  energy  without entropy=     -988.48158184  energy(sigma->0) =     -988.48158184
 POSITION                                       TOTAL-FORCE (eV/Angst)
 -----------------------------------------------------------------------------------
     -8.03539     -0.79106     -4.20056         0.797621      0.000398      0.108297
     -8.01539     -0.79106     -8.42766         0.006574     -0.004638     -0.009142
     -8.01539      3.62560     -4.20056         0.009320      0.000516     -0.005958
     -8.01539      3.62560     -8.42766         0.006557     -0.006217      0.002347
     -7.99735      5.20773     -2.08701         0.027452      0.002030     -0.008263
     -7.99735      5.20773     -6.31411         0.027591     -0.004490      0.011476
     -7.99735      0.79106     -2.08701         0.021535      0.027454     -0.002892
     -7.99735      0.79106     -6.31411         0.021981      0.016261      0.026557
     -6.63496      5.85871     -4.09704        -0.003660      0.099623     -0.022947
     -6.63496     -2.97461     -8.32414         0.011298      0.004085      0.002508
     -6.63496      1.44205     -4.09704        -0.002223     -0.030905     -0.001938
     -6.63496      1.44205     -8.32414         0.008138      0.002593     -0.000444
     -9.37777      7.39128     -1.98349        -0.006593     -0.005609      0.032408
     -9.37777     -1.44205     -6.21059        -0.010590     -0.018093     -0.106874
     -9.37777      2.97461     -1.98349         0.000096      0.001729     -0.005135
     -9.37777      2.97461     -6.21059        -0.001117     -0.004268     -0.000084
     -1.29738      7.39128     -1.98349        -0.009050     -0.005918      0.000612
     -1.29738     -1.44205     -6.21059        -0.014917     -0.007071     -0.003191
     -1.29738      2.97461     -1.98349         0.000918     -0.001549     -0.002830
     -1.29738      2.97461     -6.21059         0.001887     -0.001891     -0.003380
     -4.04020      5.85871     -4.09704        -0.023371      0.003802     -0.005943
     -4.04020     -2.97461     -8.32414        -0.008019      0.003963     -0.000919
     -4.04020      1.44205     -4.09704        -0.017688      0.001761     -0.004723
     -4.04020      1.44205     -8.32414        -0.008302      0.003517     -0.001621
     -2.67781      5.20773     -2.08701        -0.010004      0.003314     -0.002345
     -2.67781      5.20773     -6.31411        -0.010005      0.001620      0.000872
     -2.67781      0.79106     -2.08701        -0.008953      0.003800     -0.001343
     -2.67781      0.79106     -6.31411        -0.008950      0.004669     -0.000181
     -2.65977     -0.79106     -4.20056        -0.017329     -0.005195     -0.000080
     -2.65977     -0.79106     -8.42766        -0.006313     -0.003864     -0.002949
     -2.65977      3.62560     -4.20056        -0.008065     -0.002979     -0.001625
     -2.65977      3.62560     -8.42766        -0.006314     -0.003807     -0.001179
     -6.83601      7.26167     -0.17917        -0.005691      0.003645      0.000388
     -6.83601     -1.57166     -4.40627        -0.234982      0.078807      0.027339
     -6.83601      2.84501     -0.17917        -0.006119      0.002620      0.000966
     -6.83601      2.84501     -4.40627        -0.002575      0.003516      0.000555
     -1.44465      7.61292     -0.55609         0.004332      0.004183     -0.002918
     -1.44465     -1.22041     -4.78319         0.013271      0.003801     -0.002205
     -1.44465      3.19625     -0.55609         0.002206      0.003705      0.001736
     -1.44465      3.19625     -4.78319         0.004105      0.003243      0.000955
     -3.89293      5.63707     -2.66964         0.009251     -0.005781      0.005912
     -3.89293     -3.19625     -6.89673         0.006625     -0.005370      0.000056
     -3.89293      1.22041     -2.66964         0.007826     -0.004138      0.003868
     -3.89293      1.22041     -6.89673         0.006663     -0.003672      0.000990
     -6.78223      5.63707     -2.66964        -0.014158     -0.026558      0.027449
     -6.78223     -3.19625     -6.89673        -0.009056     -0.007981     -0.007355
     -6.78223      1.22041     -2.66964        -0.012194     -0.002504      0.012215
     -6.78223      1.22041     -6.89673        -0.005201     -0.004257     -0.003543
     -2.38461     -0.58962     -2.68590         0.005354      0.001000      0.001803
     -2.38461     -0.58962     -6.91300         0.006117     -0.000119      0.002908
     -2.38461      3.82704     -2.68590         0.002698      0.001002      0.002240
     -2.38461      3.82704     -6.91300         0.002073      0.001608      0.001367
     -2.95297      5.00628     -0.57235         0.004884     -0.002971      0.001096
     -2.95297      5.00628     -4.79945         0.009278     -0.004010     -0.001190
     -2.95297      0.58962     -0.57235         0.004886     -0.002694      0.000365
     -2.95297      0.58962     -4.79945         0.008502     -0.003627     -0.000208
     -7.72219      5.00628     -0.57235        -0.007628     -0.004512      0.005068
     -7.72219      5.00628     -4.79945        -0.021561     -0.023990     -0.005846
     -7.72219      0.58962     -0.57235        -0.008904     -0.007851     -0.007624
     -7.72219      0.58962     -4.79945        -0.089367     -0.009714     -0.026797
     -8.29055     -0.58962     -2.68590        -0.090236     -0.023287     -0.004933
     -8.29055     -0.58962     -6.91300        -0.019761     -0.009017      0.019863
     -8.29055      3.82704     -2.68590        -0.006579     -0.001118      0.004479
     -8.29055      3.82704     -6.91300        -0.003775      0.004201     -0.001108
     -1.49843      5.98832     -2.29272         0.006535      0.002227     -0.000592
     -1.49843     -2.84501     -6.51982         0.007548      0.004402      0.000999
     -1.49843      1.57166     -2.29272         0.005147     -0.001301     -0.000988
     -1.49843      1.57166     -6.51982         0.003995     -0.001574      0.001396
     -3.83915      7.26167     -0.17917         0.005137      0.001398      0.001838
     -3.83915     -1.57166     -4.40627         0.015018      0.004236      0.000885
     -3.83915      2.84501     -0.17917         0.004659      0.001356     -0.000455
     -3.83915      2.84501     -4.40627         0.006796      0.003181      0.000554
     -5.33758      5.40768     -0.31663         0.000761      0.005760     -0.000081
     -5.33758      5.40768     -4.54372         0.023326     -0.013228     -0.001257
     -5.33758      0.99102     -0.31663        -0.000326      0.006409      0.000012
     -5.33758      0.99102     -4.54372         0.008060      0.014456      0.000069
      0.00000     -0.99102     -2.43018         0.009177     -0.003559     -0.011891
      0.00000     -0.99102     -6.65727         0.023046     -0.006166      0.017863
      0.00000      3.42565     -2.43018         0.000108     -0.005215     -0.001666
      0.00000      3.42565     -6.65727        -0.000313     -0.003656     -0.001368
     -9.23051      7.61292     -0.55609        -0.001623      0.003108     -0.003527
     -9.23051     -1.22041     -4.78319        -0.314105     -0.084790     -0.089634
     -9.23051      3.19625     -0.55609        -0.001668      0.002747      0.002439
     -9.23051      3.19625     -4.78319        -0.006795      0.002245     -0.000659
     -9.17673      5.98832     -2.29272        -0.009371      0.009525     -0.006029
     -9.17673     -2.84501     -6.51982        -0.013177      0.028801      0.024151
     -9.17673      1.57166     -2.29272        -0.003996     -0.006642     -0.001102
     -9.17673      1.57166     -6.51982        -0.010856     -0.001417     -0.006217
     -5.33758     -0.92588     -2.12419        -0.014822     -0.011897     -0.021933
     -5.33758     -0.92588     -6.35129        -0.019171     -0.013079      0.028911
     -5.33758      3.49078     -2.12419        -0.002159     -0.005617     -0.000936
     -5.33758      3.49078     -6.35129        -0.001238     -0.006648      0.007322
      0.00000      5.34254     -0.01064        -0.000731      0.010024      0.001464
      0.00000      5.34254     -4.23774        -0.011135     -0.013415      0.006878
      0.00000      0.92588     -0.01064        -0.002651      0.005895      0.000941
      0.00000      0.92588     -4.23774        -0.024964      0.039636      0.005624
 -----------------------------------------------------------------------------------
    total drift:                               -0.000511      0.002054     -0.006679
```

## Frequencies at the wave vectors that the supercell holds, in THz

(0.500, 0.000, 0.000): 3.43 3.43 3.51 3.51 4.55 4.55 6.24 6.24 6.77 6.77 7.21 7.21 8.52 8.52 8.55 8.55 9.44 9.44 11.96 11.96 12.91 12.91 13.36 13.36 14.82 14.82 15.11 15.11 16.12 16.12 16.14 16.14 18.41 18.41 19.02 19.02 20.14 20.14 20.35 20.35 20.87 20.87 21.05 21.05 22.41 22.41 22.56 22.56 24.47 24.47 25.43 25.43 28.09 28.09 28.77 28.77 29.91 29.91 30.84 30.84 31.05 31.05 31.84 31.84 34.03 34.03 35.23 35.23 35.67 35.67 36.24 36.24

(−0.250, 0.500, 0.000): 3.57 3.63 3.66 3.81 3.98 4.09 5.82 6.45 6.59 7.63 8.19 8.35 8.68 9.00 9.29 10.08 10.25 10.52 11.31 11.79 12.44 13.26 13.27 13.54 13.57 14.45 14.64 14.92 15.71 15.98 16.77 17.50 17.93 18.19 18.34 18.40 19.50 19.50 19.67 19.99 20.93 21.03 21.13 21.37 22.47 22.63 23.78 23.88 23.98 24.39 25.70 26.45 26.49 26.56 27.27 28.81 29.24 29.61 30.67 31.33 31.38 31.42 32.31 33.28 33.99 34.19 34.46 35.22 35.32 35.80 36.50 37.02

Further known sources of error: the phonons' missing dipole–dipole term; the form of the fit or interpolation.
